# A search for the easiest hydrolysis for S1: Se4Si3Cl4

Its self-consistent runs, the preliminary ones and those for corrections included. Energies and band edges depend on the cutoff and k-points, and different programs and functionals share no zero
| Program | Functional | Cutoff (eV) | Cell | Å³/atom | k-points | Energy (eV) | Pressure (GPa) | Largest force (eV/Å) |
| --- | --- | --- | --- | --- | --- | --- | --- | --- |
| VASP | r2scan+rvv10 (spin) | 500 | Si4Cl16 | 35.023 | 6 | −155.75667 |  | 0.0757 |
| VASP | r2scan+rvv10 | 600 | Si4Cl16 | 27.500 | 4 | −156.29108 | −0.043 | 0.0115 |
| VASP | r2scan+rvv10 | 600 | Si4Cl16 | 27.277 | 5 | −156.29468 | 0.009 | 0.0015 |
| VASP | r2scan+rvv10 | 600 | Si4Cl16 | 27.277 | 15 | −156.29579 | 0.082 | 0.0023 |
| VASP | r2scan+rvv10 (spin) | 500 | Si4Se8 | 28.550 | 8 | −154.07810 |  | 0.0555 |
| VASP | r2scan+rvv10 | 600 | Si4Se8 | 26.766 | 6 | −154.13679 | 0.024 | 0.0062 |
| VASP | r2scan+rvv10 | 600 | Si4Se8 | 26.777 | 6 | −154.13682 | −0.002 | 0.0020 |
| VASP | r2scan+rvv10 | 600 | Si4Se8 | 26.777 | 24 | −154.15522 | 0.006 | 0.0140 |
| VASP | r2scan+rvv10 (spin) | 500 | Si2Se4 | 31.674 | 8 | −76.92326 |  | 0.0597 |
| VASP | r2scan+rvv10 | 600 | Si2Se4 | 28.003 | 8 | −76.99636 | 0.027 | 0.0018 |
| VASP | r2scan+rvv10 | 600 | Si2Se4 | 28.027 | 8 | −76.99661 | 0.007 | 0.0023 |
| VASP | r2scan+rvv10 | 600 | Si2Se4 | 28.027 | 27 | −76.99295 | 0.039 | 0.0080 |
| VASP | r2scan+rvv10 | 600 | O1H2 | 650.000 | 1 | −15.06426 | −0.002 | 0.0012 |
| VASP | r2scan+rvv10 | 600 | O1H2 | 650.000 | 1 | −15.06427 | −0.002 | 0.0012 |
| VASP | r2scan+rvv10 | 600 | Se1H2 | 650.000 | 1 | −20.67330 | −0.001 | 0.0004 |
| VASP | r2scan+rvv10 (spin) | 500 | Si3O6 | 12.652 | 13 | −88.07432 |  | 0.0494 |
| VASP | r2scan+rvv10 | 600 | Si3O6 | 12.206 | 7 | −88.09408 | −0.076 | 0.0245 |
| VASP | r2scan+rvv10 | 600 | Si3O6 | 12.206 | 27 | −88.09413 | −0.070 | 0.0245 |
